# Phonons of TlFeBr4 in DFT: ScTl8FeBr12Cl2

Calculated with VASP (r²SCAN+rVV10) and phonopy.

## The displacements

| Run | Atom | Displacement (Å) | Energy above the undisplaced cell (meV) | Restoring force over displacement (eV/Å²) | Electronic steps |
| --- | --- | --- | --- | --- | --- |
| 1 | Fe 1 | −0.0121 0.0000 −0.0159 | 2.60 | 11.844 | 22 |
| 2 | Fe 1 | −0.0122 −0.0159 0.0000 | 2.48 | 12.583 | 25 |
| 3 | Br 9 | −0.0122 −0.0159 0.0000 | 0.82 | 4.951 | 23 |
| 4 | Br 9 | −0.0122 0.0159 0.0000 | 0.60 | 1.974 | 23 |
| 5 | Br 9 | −0.0121 0.0000 −0.0159 | 0.31 | 1.229 | 23 |
| 6 | Br 17 | −0.0122 −0.0159 0.0000 | 1.78 | 6.101 | 22 |
| 7 | Br 17 | −0.0122 0.0159 0.0000 | 0.45 | 2.834 | 22 |
| 8 | Br 17 | −0.0121 0.0000 −0.0159 | 0.38 | 2.692 | 22 |
| 9 | Tl 41 | −0.0122 −0.0159 0.0000 | −0.09 | 1.361 | 22 |
| 10 | Tl 41 | −0.0121 0.0000 −0.0159 | −0.09 | 1.388 | 22 |
| 11 | Fe 1 | 0.0121 0.0000 0.0159 | 2.12 | 11.526 | 22 |
| 12 | Br 9 | 0.0122 0.0159 0.0000 | 1.13 | 4.832 | 23 |
| 13 | Br 9 | 0.0122 −0.0159 0.0000 | 0.19 | 1.997 | 23 |
| 14 | Br 9 | 0.0121 0.0000 0.0159 | 0.18 | 1.204 | 23 |
| 15 | Br 17 | 0.0122 0.0159 0.0000 | 0.70 | 6.375 | 23 |
| 16 | Br 17 | 0.0122 −0.0159 0.0000 | 0.69 | 2.871 | 22 |
| 17 | Br 17 | 0.0121 0.0000 0.0159 | 0.70 | 2.725 | 23 |
| 18 | Tl 41 | 0.0122 0.0159 0.0000 | 0.64 | 1.411 | 24 |
| 19 | Tl 41 | 0.0121 0.0000 0.0159 | 0.64 | 1.394 | 23 |
| 20 | Fe 1 | 0.0122 0.0159 0.0000 | 2.48 | 12.581 | 22 |

## The run that the report quotes

```
DAV:  19    -0.999966320470E+03   -0.58454E-04   -0.27979E-04  2216   0.798E-02    0.234E-02
DAV:  20    -0.999966339746E+03   -0.19276E-04   -0.31639E-05  1856   0.724E-02    0.165E-02
DAV:  21    -0.999966345610E+03   -0.58641E-05   -0.75592E-06  1288   0.618E-02    0.531E-03
DAV:  22    -0.999966343397E+03    0.22128E-05   -0.74855E-06  1264   0.181E-02    0.400E-03
DAV:  23    -0.999966341954E+03    0.14434E-05   -0.10623E-06   912   0.187E-02    0.339E-03
DAV:  24    -0.999966344447E+03   -0.24933E-05   -0.90057E-07   840   0.156E-02    0.136E-03
DAV:  25    -0.999966344678E+03   -0.23098E-06   -0.10236E-06   816   0.102E-02
   1 F= -.99996634E+03 E0= -.99996634E+03  d E =-.591826E-17  mag=    40.0000
```

```
  FREE ENERGIE OF THE ION-ELECTRON SYSTEM (eV)
  ---------------------------------------------------
  free  energy   TOTEN  =      -999.96634468 eV

  energy  without entropy=     -999.96634468  energy(sigma->0) =     -999.96634468
 POSITION                                       TOTAL-FORCE (eV/Angst)
 -----------------------------------------------------------------------------------
     -1.94050     -0.01588     -1.84054         0.161264      0.193487      0.005821
     -9.64173      0.00000     -1.84054        -0.002036     -0.000182      0.014183
    -13.49843     -5.03779     -6.89569        -0.003387      0.000648      0.014205
    -13.49843      5.03779     -6.89569         0.001742     -0.002441      0.014185
    -21.21182     -0.00000     -8.26977        -0.002276      0.002779     -0.015891
    -13.49843     -0.00000     -8.26977        -0.002298      0.002703     -0.012338
     -9.64173     -5.03779     -3.21461         0.000243     -0.003513     -0.012957
     -9.64173      5.03779     -3.21461         0.000311     -0.003568     -0.015108
    -11.64729     -4.55359     -8.25845         0.002502     -0.010869      0.002624
    -11.64729      5.52199     -8.25845         0.000393     -0.011263      0.003985
     -7.63618      0.48420     -6.90701        -0.000461     -0.012574     -0.002653
    -15.34957      0.48420     -6.90701         0.000362     -0.011845     -0.004500
    -15.34957     -5.52199     -8.25845         0.000685      0.012120      0.004594
    -15.34957      4.55359     -8.25845        -0.001526      0.011707      0.003169
    -11.64729     -0.48420     -6.90701         0.001365      0.010501     -0.004262
    -19.36067     -0.48420     -6.90701         0.002188      0.011150     -0.002474
    -10.27949     -1.82439     -0.51670         0.019161      0.022547     -0.024200
     -2.56610     -1.82439     -0.51670        -0.017689     -0.077316      0.042889
    -10.27949     -3.21341     -4.53846         0.018955     -0.020615      0.022576
    -10.27949      6.86218     -4.53846         0.017863     -0.020905      0.025234
     -9.00398     -8.25120     -0.51670        -0.053258     -0.114729     -0.085477
     -9.00398      1.82439     -0.51670        -0.018025     -0.021504     -0.024464
     -9.00398     -6.86218     -4.53846        -0.019288      0.023139      0.023752
     -9.00398      3.21341     -4.53846        -0.018280      0.023440      0.026421
    -20.57407      1.82439     -9.59361        -0.017516     -0.022851      0.026001
    -12.86068      1.82439     -9.59361        -0.019137     -0.023294      0.024342
    -12.86068     -6.86218     -5.57185        -0.018436      0.021470     -0.023839
    -12.86068      3.21341     -5.57185        -0.019604      0.023985     -0.025674
    -14.13618     -1.82439     -9.59361         0.019649      0.021285      0.022911
    -14.13618      8.25120     -9.59361         0.018068      0.020857      0.024633
    -14.13618     -3.21341     -5.57185         0.018775     -0.022692     -0.024931
    -14.13618      6.86218     -5.57185         0.017538     -0.019995     -0.022972
     -7.79059     -0.48420     -3.20330         0.002613      0.011013      0.003041
    -15.50398     -0.48420     -3.20330        -0.036697      0.013986      0.029955
     -7.79059     -4.55359     -1.85185         0.002166     -0.009590     -0.003662
     -7.79059      5.52199     -1.85185         0.000382     -0.011059     -0.002863
     -3.77949      0.48420     -3.20330        -0.038846     -0.008110     -0.023073
    -11.49288      0.48420     -3.20330         0.000696     -0.011946      0.004092
    -11.49288     -5.52199     -1.85185        -0.001314      0.011964     -0.004101
    -11.49288      4.55359     -1.85185         0.000408      0.013419     -0.003346
     -9.00874     -2.51890     -7.58273        -0.026599     -0.001154      0.006671
    -16.72212     -2.51890     -7.58273        -0.030259     -0.000215     -0.000124
    -17.98812      2.51890     -7.58273         0.030337     -0.000008      0.000147
    -10.27473      2.51890     -7.58273         0.034019     -0.001024     -0.006755
     -6.41804      2.51890     -2.52758         0.028354      0.001880      0.000761
    -14.13143      2.51890     -2.52758         0.020113     -0.006302      0.004268
    -12.86543     -2.51890     -2.52758        -0.032453      0.001750     -0.000458
     -5.15204     -2.51890     -2.52758        -0.040765     -0.006263     -0.004341
 -----------------------------------------------------------------------------------
    total drift:                               -0.001682     -0.002825     -0.002918
```

## Frequencies at the wave vectors that the supercell holds, in THz

(0.500, 0.500, 0.500): 0.60 0.60 0.61 0.61 0.76 0.76 0.77 0.77 0.92 0.92 0.97 0.97 1.06 1.06 1.06 1.06 1.38 1.38 1.42 1.42 1.50 1.50 1.51 1.51 1.66 1.66 1.69 1.69 1.76 1.76 1.78 1.78 1.87 1.87 1.93 1.93 2.14 2.14 2.19 2.19 2.47 2.47 2.52 2.52 2.53 2.53 2.58 2.58 2.77 2.77 2.77 2.77 3.03 3.03 3.04 3.04 5.96 5.96 6.01 6.01 8.26 8.26 8.31 8.31 8.40 8.40 8.64 8.64 8.76 8.76 9.04 9.04

Further known sources of error: the phonons' missing dipole–dipole term.
